# A search under pressure: Rb9Ca5Sn4H27

DFT here is VASP in r²SCAN+rVV10.

P1 at 10 GPa, as DFT relaxed it:
P1; a 6.732, b 9.728, c 10.228, α 117.0, β 94.4, γ 91.2
Rb 0.276 0.318 0.018
Rb 0.814 0.708 0.053
Rb 0.635 0.364 0.308
Rb 0.584 0.721 0.355
Rb 0.540 0.001 0.044
Rb 0.216 0.935 0.284
Rb 0.343 0.692 0.663
Rb 0.662 0.970 0.697
Rb 0.013 0.013 0.968
Ca 0.147 0.005 0.624
Ca 0.740 0.086 0.418
Ca 0.126 0.296 0.372
Ca 0.995 0.352 0.710
Ca 0.465 0.304 0.651
Sn 0.291 0.610 0.936
Sn 0.077 0.601 0.310
Sn 0.747 0.320 0.971
Sn 0.868 0.637 0.687
H 0.680 0.490 0.134
H 0.496 0.702 0.908
H 0.729 0.789 0.829
H 0.981 0.356 0.188
H 0.375 0.646 0.117
H 0.588 0.897 0.232
H 0.297 0.500 0.333
H 0.943 0.439 0.959
H 0.185 0.797 0.004
H 0.446 0.032 0.524
H 0.975 0.156 0.807
H 0.279 0.173 0.180
H 0.676 0.626 0.553
H 0.740 0.203 0.655
H 0.231 0.423 0.602
H 0.245 0.776 0.463
H 0.896 0.903 0.446
H 0.078 0.158 0.508
H 0.984 0.823 0.670
H 0.449 0.213 0.412
H 0.990 0.560 0.451
H 0.324 0.001 0.817
H 0.568 0.414 0.892
H 0.851 0.334 0.501
H 0.890 0.097 0.236
H 0.255 0.240 0.750
H 0.687 0.505 0.735
Rb has 7 to 10 H at 2.48–2.99 Å; Ca has 6 to 9 H at 2.04–2.54 Å; Sn has 3 or 4 H at 1.74–2.04 Å.

VASP's OSZICAR for P1 at 10 GPa, and the stress from its OUTCAR, to which the script adds a correction for the finite basis (the Pulay stress):
       N       E                     dE             d eps       ncg     rms          rms(c)
DAV:   1    -0.398260447673E+03   -0.39826E+03   -0.12774E+01 11440   0.295E+01    0.171E+02
DAV:   2    -0.398415603773E+03   -0.15516E+00   -0.31122E+00 12008   0.127E+01    0.114E+02
DAV:   3    -0.398399544161E+03    0.16060E-01   -0.74167E-01 12008   0.954E+00    0.247E+01
DAV:   4    -0.398419722296E+03   -0.20178E-01   -0.43697E-01 12008   0.713E+00    0.195E+01
DAV:   5    -0.398428906557E+03   -0.91843E-02   -0.17793E-01 12008   0.271E+00    0.471E+00
DAV:   6    -0.398434830967E+03   -0.59244E-02   -0.60798E-02 12008   0.200E+00    0.118E+01
DAV:   7    -0.398434632843E+03    0.19812E-03   -0.28729E-02 12008   0.131E+00    0.428E+00
DAV:   8    -0.398435129459E+03   -0.49662E-03   -0.93468E-03 12008   0.714E-01    0.210E+00
DAV:   9    -0.398435464147E+03   -0.33469E-03   -0.47211E-03 12008   0.526E-01    0.901E-01
DAV:  10    -0.398435693959E+03   -0.22981E-03   -0.25855E-03 12008   0.375E-01    0.174E-01
DAV:  11    -0.398435826725E+03   -0.13277E-03   -0.14974E-03 12008   0.311E-01    0.141E-01
DAV:  12    -0.398435914759E+03   -0.88034E-04   -0.90527E-04 11576   0.216E-01    0.121E-01
DAV:  13    -0.398435970696E+03   -0.55937E-04   -0.53375E-04 11024   0.189E-01    0.118E-01
DAV:  14    -0.398435999984E+03   -0.29288E-04   -0.31054E-04  9392   0.124E-01    0.277E-01
DAV:  15    -0.398436016203E+03   -0.16219E-04   -0.17021E-04  7976   0.110E-01    0.163E-01
DAV:  16    -0.398436025193E+03   -0.89897E-05   -0.91467E-05  7176   0.795E-02
   1 F= -.39843603E+03 E0= -.39843603E+03  d E =-.221409E-30
  in kB      97.94372    97.53365    97.10660     0.02915    -0.15056     0.03000
  external pressure =       97.53 kB  Pullay stress =        0.00 kB

P2 at 10 GPa, as DFT relaxed it:
P1; a 6.741, b 9.692, c 10.214, α 116.7, β 94.3, γ 91.6
Rb 0.283 0.314 0.017
Rb 0.826 0.713 0.056
Rb 0.638 0.359 0.302
Rb 0.597 0.720 0.367
Rb 0.543 0.999 0.045
Rb 0.223 0.938 0.287
Rb 0.309 0.705 0.673
Rb 0.658 0.978 0.704
Rb 0.013 0.006 0.967
Ca 0.146 0.009 0.625
Ca 0.743 0.090 0.421
Ca 0.132 0.296 0.372
Ca 0.002 0.361 0.714
Ca 0.473 0.312 0.655
Sn 0.308 0.609 0.944
Sn 0.088 0.601 0.306
Sn 0.757 0.323 0.976
Sn 0.788 0.629 0.657
H 0.695 0.496 0.139
H 0.507 0.698 0.905
H 0.722 0.788 0.832
H 0.989 0.357 0.187
H 0.401 0.650 0.123
H 0.594 0.897 0.237
H 0.302 0.502 0.342
H 0.952 0.442 0.961
H 0.199 0.795 0.004
H 0.449 0.038 0.528
H 0.978 0.158 0.811
H 0.281 0.168 0.180
H 0.014 0.610 0.746
H 0.745 0.209 0.659
H 0.235 0.427 0.603
H 0.250 0.779 0.465
H 0.902 0.906 0.445
H 0.079 0.162 0.510
H 0.967 0.822 0.669
H 0.454 0.218 0.416
H 0.976 0.565 0.443
H 0.322 0.009 0.823
H 0.572 0.416 0.897
H 0.857 0.341 0.504
H 0.892 0.099 0.238
H 0.259 0.244 0.750
H 0.709 0.505 0.753
Rb has 6 to 10 H at 2.47–3.01 Å; Ca has 7 or 8 H at 2.05–2.47 Å; Sn has 3 H at 1.74–1.98 Å.

VASP's OSZICAR for P2 at 10 GPa, and the stress from its OUTCAR, to which the script adds a correction for the finite basis (the Pulay stress):
       N       E                     dE             d eps       ncg     rms          rms(c)
DAV:   1    -0.398146592842E+03   -0.39815E+03   -0.12702E+01 11499   0.181E+01    0.182E+02
DAV:   2    -0.398345739308E+03   -0.19915E+00   -0.30375E+00 12084   0.119E+01    0.118E+02
DAV:   3    -0.398326632691E+03    0.19107E-01   -0.60322E-01 12084   0.793E+00    0.192E+01
DAV:   4    -0.398343162407E+03   -0.16530E-01   -0.28230E-01 12084   0.390E+00    0.135E+01
DAV:   5    -0.398351485212E+03   -0.83228E-02   -0.12396E-01 12084   0.255E+00    0.957E+00
DAV:   6    -0.398354017058E+03   -0.25318E-02   -0.56525E-02 12084   0.169E+00    0.984E+00
DAV:   7    -0.398354565311E+03   -0.54825E-03   -0.25861E-02 12084   0.139E+00    0.341E+00
DAV:   8    -0.398354991573E+03   -0.42626E-03   -0.69021E-03 12084   0.597E-01    0.106E+00
DAV:   9    -0.398355353132E+03   -0.36156E-03   -0.34645E-03 12084   0.454E-01    0.179E+00
DAV:  10    -0.398355602776E+03   -0.24964E-03   -0.20752E-03 12057   0.345E-01    0.269E+00
DAV:  11    -0.398355610424E+03   -0.76476E-05   -0.11921E-03 12084   0.291E-01    0.121E+00
DAV:  12    -0.398355648887E+03   -0.38463E-04   -0.71328E-04 11679   0.188E-01    0.919E-02
DAV:  13    -0.398355681828E+03   -0.32941E-04   -0.35040E-04 10464   0.150E-01    0.944E-02
DAV:  14    -0.398355700844E+03   -0.19016E-04   -0.17942E-04  8115   0.103E-01    0.841E-02
DAV:  15    -0.398355711410E+03   -0.10566E-04   -0.10458E-04  7764   0.915E-02
   1 F= -.39835571E+03 E0= -.39835571E+03  d E =-.365427E-31
  in kB      97.65824    97.14040    97.11088     0.04974    -0.00988     0.00480
  external pressure =       97.30 kB  Pullay stress =        0.00 kB

P3 at 10 GPa, as DFT relaxed it:
P1; a 6.753, b 9.732, c 10.175, α 117.1, β 94.3, γ 91.2
Rb 0.276 0.313 0.013
Rb 0.845 0.716 0.056
Rb 0.624 0.367 0.305
Rb 0.574 0.720 0.351
Rb 0.538 0.003 0.037
Rb 0.207 0.948 0.284
Rb 0.335 0.694 0.683
Rb 0.651 0.972 0.693
Rb 0.009 0.010 0.963
Ca 0.136 0.006 0.619
Ca 0.725 0.086 0.412
Ca 0.112 0.297 0.366
Ca 0.986 0.356 0.706
Ca 0.457 0.312 0.652
Sn 0.350 0.639 0.000
Sn 0.076 0.608 0.314
Sn 0.753 0.322 0.974
Sn 0.858 0.639 0.683
H 0.686 0.497 0.134
H 0.525 0.703 0.919
H 0.723 0.792 0.827
H 0.972 0.352 0.177
H 0.252 0.512 0.814
H 0.573 0.888 0.218
H 0.289 0.499 0.332
H 0.949 0.440 0.957
H 0.200 0.789 0.985
H 0.435 0.033 0.520
H 0.966 0.158 0.806
H 0.272 0.169 0.177
H 0.661 0.628 0.552
H 0.730 0.204 0.650
H 0.217 0.418 0.591
H 0.244 0.774 0.472
H 0.887 0.902 0.436
H 0.058 0.158 0.504
H 0.972 0.824 0.663
H 0.441 0.215 0.410
H 0.981 0.556 0.448
H 0.314 0.004 0.812
H 0.574 0.415 0.891
H 0.838 0.333 0.496
H 0.879 0.095 0.230
H 0.243 0.242 0.746
H 0.682 0.508 0.734
Rb has 6 to 8 H at 2.45–2.99 Å; Ca has 8 or 9 H at 2.05–2.51 Å; Sn has 3 or 4 H at 1.75–2.04 Å.

VASP's OSZICAR for P3 at 10 GPa, and the stress from its OUTCAR, to which the script adds a correction for the finite basis (the Pulay stress):
       N       E                     dE             d eps       ncg     rms          rms(c)
DAV:   1    -0.398033807073E+03   -0.39803E+03   -0.14608E+01 11328   0.280E+01    0.213E+02
DAV:   2    -0.398293680899E+03   -0.25987E+00   -0.42233E+00 12008   0.136E+01    0.140E+02
DAV:   3    -0.398272071535E+03    0.21609E-01   -0.90743E-01 12008   0.941E+00    0.220E+01
DAV:   4    -0.398303647313E+03   -0.31576E-01   -0.47522E-01 12008   0.602E+00    0.151E+01
DAV:   5    -0.398315515406E+03   -0.11868E-01   -0.18103E-01 12008   0.272E+00    0.370E+00
DAV:   6    -0.398319325012E+03   -0.38096E-02   -0.59938E-02 12008   0.250E+00    0.536E+00
DAV:   7    -0.398321395375E+03   -0.20704E-02   -0.30334E-02 12008   0.138E+00    0.503E-01
DAV:   8    -0.398322669242E+03   -0.12739E-02   -0.12493E-02 12008   0.728E-01    0.205E+00
DAV:   9    -0.398323234170E+03   -0.56493E-03   -0.63114E-03 12008   0.642E-01    0.184E+00
DAV:  10    -0.398323420555E+03   -0.18639E-03   -0.27851E-03 12008   0.374E-01    0.383E-01
DAV:  11    -0.398323610902E+03   -0.19035E-03   -0.16898E-03 12008   0.301E-01    0.128E+00
DAV:  12    -0.398323676864E+03   -0.65962E-04   -0.10340E-03 12008   0.238E-01    0.169E-01
DAV:  13    -0.398323729563E+03   -0.52699E-04   -0.49149E-04 10856   0.166E-01    0.253E-01
DAV:  14    -0.398323759408E+03   -0.29845E-04   -0.29130E-04  9616   0.123E-01    0.319E-01
DAV:  15    -0.398323774714E+03   -0.15306E-04   -0.17195E-04  7976   0.103E-01    0.153E-01
DAV:  16    -0.398323785538E+03   -0.10824E-04   -0.94098E-05  7392   0.825E-02
   1 F= -.39832379E+03 E0= -.39832379E+03  d E =-.692041E-29
  in kB      97.55339    97.07185    96.88383     0.08513    -0.08612     0.00213
  external pressure =       97.17 kB  Pullay stress =        0.00 kB

S2 at 10 GPa, as DFT relaxed it:
P1; a 6.176, b 8.767, c 12.406, α 106.3, β 96.5, γ 99.7
Rb 0.037 0.183 0.842
Rb 0.830 0.368 0.132
Rb 0.157 0.514 0.752
Rb 0.060 0.187 0.513
Rb 0.398 0.015 0.975
Rb 0.543 0.431 0.444
Rb 0.372 0.517 0.144
Rb 0.493 0.857 0.583
Rb 0.863 0.768 0.086
Ca 0.637 0.084 0.266
Ca 0.778 0.797 0.370
Ca 0.287 0.883 0.324
Ca 0.135 0.158 0.209
Ca 0.072 0.559 0.396
Sn 0.019 0.816 0.661
Sn 0.606 0.270 0.663
Sn 0.703 0.774 0.811
Sn 0.603 0.411 0.892
H 0.029 0.671 0.250
H 0.213 0.407 0.282
H 0.281 0.939 0.159
H 0.904 0.294 0.346
H 0.203 0.529 0.554
H 0.440 0.401 0.632
H 0.646 0.223 0.912
H 0.902 0.478 0.937
H 0.136 0.219 0.049
H 0.838 0.688 0.531
H 0.912 0.981 0.629
H 0.449 0.720 0.006
H 0.787 0.057 0.116
H 0.481 0.241 0.193
H 0.350 0.141 0.358
H 0.363 0.131 0.668
H 0.160 0.710 0.948
H 0.915 0.910 0.923
H 0.738 0.547 0.314
H 0.628 0.006 0.426
H 0.418 0.689 0.376
H 0.621 0.956 0.800
H 0.436 0.772 0.064
H 0.087 0.751 0.918
H 0.567 0.819 0.228
H 0.962 0.980 0.298
H 0.117 0.847 0.459
Rb has 5 to 11 H at 2.42–3.02 Å; Ca has 7 or 8 H at 2.04–2.46 Å; Sn has 2 H at 1.75–1.81 Å; H–H contacts of 0.75–0.76 Å.

VASP's OSZICAR for S2 at 10 GPa, and the stress from its OUTCAR, to which the script adds a correction for the finite basis (the Pulay stress):
       N       E                     dE             d eps       ncg     rms          rms(c)
DAV:   1    -0.398744408590E+03   -0.39874E+03   -0.12868E+01  8136   0.325E+01    0.162E+02
DAV:   2    -0.398889663523E+03   -0.14525E+00   -0.38944E+00  8848   0.118E+01    0.115E+02
DAV:   3    -0.398815885834E+03    0.73778E-01   -0.11118E+00  8808   0.833E+00    0.510E+01
DAV:   4    -0.398813622496E+03    0.22633E-02   -0.82898E-01  8848   0.724E+00    0.312E+01
DAV:   5    -0.398873297012E+03   -0.59675E-01   -0.40864E-01  8848   0.381E+00    0.556E+01
DAV:   6    -0.398881199912E+03   -0.79029E-02   -0.15665E-01  8840   0.238E+00    0.613E+01
DAV:   7    -0.398833860352E+03    0.47340E-01   -0.67264E-02  8840   0.272E+00    0.274E+01
DAV:   8    -0.398829440743E+03    0.44196E-02   -0.26877E-02  8800   0.106E+00    0.168E+01
DAV:   9    -0.398828506354E+03    0.93439E-03   -0.90044E-03  8848   0.642E-01    0.109E+01
DAV:  10    -0.398828230578E+03    0.27578E-03   -0.60196E-03  8848   0.379E-01    0.587E+00
DAV:  11    -0.398828444154E+03   -0.21358E-03   -0.44409E-03  8848   0.391E-01    0.232E+00
DAV:  12    -0.398828724443E+03   -0.28029E-03   -0.36255E-03  8848   0.256E-01    0.323E-01
DAV:  13    -0.398828885909E+03   -0.16147E-03   -0.18715E-03  8848   0.300E-01    0.145E-01
DAV:  14    -0.398828951771E+03   -0.65862E-04   -0.99015E-04  8320   0.151E-01    0.368E-01
DAV:  15    -0.398828993732E+03   -0.41960E-04   -0.52923E-04  6880   0.158E-01    0.377E-01
DAV:  16    -0.398829012717E+03   -0.18985E-04   -0.27343E-04  5896   0.877E-02    0.433E-01
DAV:  17    -0.398829045851E+03   -0.33134E-04   -0.18110E-04  4600   0.947E-02    0.717E-01
DAV:  18    -0.398829001495E+03    0.44355E-04   -0.89766E-05  4352   0.845E-02    0.214E-01
DAV:  19    -0.398828997721E+03    0.37744E-05   -0.40114E-05  4840   0.657E-02
   1 F= -.39882900E+03 E0= -.39882900E+03  d E =-.464385E-28
  in kB      97.91296    96.99749    97.45740     0.29800     0.09331    -0.11154
  external pressure =       97.46 kB  Pullay stress =        0.00 kB

Sn at 10 GPa, as DFT relaxed it:
I41/amd (origin choice 1); a 5.571, b 5.571, c 3.097, α 90.0, β 90.0, γ 90.0
Sn 4a 0.000 0.000 0.000
Sn has 6 neighbours at 2.89–3.10 Å.

VASP's OSZICAR for Sn at 10 GPa, and the stress from its OUTCAR, to which the script adds a correction for the finite basis (the Pulay stress):
       N       E                     dE             d eps       ncg     rms          rms(c)
DAV:   1    -0.482937850303E+02   -0.48294E+02   -0.83762E-01 24419   0.200E+01    0.962E-01
DAV:   2    -0.482981446066E+02   -0.43596E-02   -0.27286E-02 24630   0.550E+00    0.753E-01
DAV:   3    -0.483027645629E+02   -0.46200E-02   -0.12235E-02 21518   0.345E+00    0.172E-01
DAV:   4    -0.483029418844E+02   -0.17732E-03   -0.99435E-04 22449   0.144E+00    0.525E-02
DAV:   5    -0.483029220830E+02    0.19801E-04   -0.31949E-04 22306   0.164E-01    0.237E-02
DAV:   6    -0.483029178336E+02    0.42494E-05   -0.25059E-05 17185   0.653E-02    0.643E-03
DAV:   7    -0.483029015989E+02    0.16235E-04   -0.31012E-06 16192   0.445E-02    0.129E-03
DAV:   8    -0.483029093063E+02   -0.77073E-05   -0.40846E-07  9442   0.284E-02    0.174E-03
DAV:   9    -0.483029079710E+02    0.13353E-05   -0.20523E-07  9163   0.161E-02    0.259E-04
DAV:  10    -0.483029080721E+02   -0.10110E-06   -0.17056E-07  8674   0.167E-02
   1 F= -.48302908E+02 E0= -.48301121E+02  d E =-.357319E-02
  in kB     108.14174   108.14174    68.05215     0.00000     0.00000    -0.00000
  external pressure =       94.78 kB  Pullay stress =        0.00 kB

CaH2 at 10 GPa, as DFT relaxed it:
Pnma; a 5.498, b 3.385, c 6.443, α 90.0, β 90.0, γ 90.0
Ca 4c 0.242 0.250 0.112
H 4c 0.973 0.250 0.685
H 4c 0.150 0.750 0.929
Ca has 9 H at 2.12–2.44 Å.

VASP's OSZICAR for CaH2 at 10 GPa, and the stress from its OUTCAR, to which the script adds a correction for the finite basis (the Pulay stress):
       N       E                     dE             d eps       ncg     rms          rms(c)
DAV:   1    -0.818551230402E+02   -0.81855E+02   -0.12916E+00  3936   0.724E+00    0.115E+00
DAV:   2    -0.818556332879E+02   -0.51025E-03   -0.69422E-02  5824   0.225E+00    0.995E-01
DAV:   3    -0.818546872181E+02    0.94607E-03   -0.52523E-03  5856   0.474E-01    0.992E-01
DAV:   4    -0.818541759595E+02    0.51126E-03   -0.19322E-03  5760   0.201E-01    0.126E-01
DAV:   5    -0.818541082919E+02    0.67668E-04   -0.35901E-04  5312   0.845E-02    0.144E-01
DAV:   6    -0.818541155477E+02   -0.72558E-05   -0.79641E-06  3728   0.264E-02    0.431E-02
DAV:   7    -0.818541223898E+02   -0.68421E-05   -0.62429E-06  3936   0.257E-02    0.614E-02
DAV:   8    -0.818541209640E+02    0.14258E-05   -0.95504E-07  2960   0.150E-02
   1 F= -.81854121E+02 E0= -.81854121E+02  d E =-.123567E-44
  in kB      95.85272    97.06884    97.33538     0.00000     0.00000     0.00000
  external pressure =       96.75 kB  Pullay stress =        0.00 kB

RbH at 10 GPa, as DFT relaxed it:
Pm-3m; a 3.190, b 3.190, c 3.190, α 90.0, β 90.0, γ 90.0
Rb 1a 0.000 0.000 0.000
H 1b 0.500 0.500 0.500
Rb has 8 H at 2.76 Å.

VASP's OSZICAR for RbH at 10 GPa, and the stress from its OUTCAR, to which the script adds a correction for the finite basis (the Pulay stress):
       N       E                     dE             d eps       ncg     rms          rms(c)
DAV:   1    -0.195109740351E+02   -0.19511E+02   -0.31171E-01  1296   0.148E+00    0.147E+00
DAV:   2    -0.195100757683E+02    0.89827E-03   -0.67719E-03  2096   0.280E-01    0.932E-01
DAV:   3    -0.195097693748E+02    0.30639E-03   -0.44172E-04  1776   0.498E-02    0.888E-01
DAV:   4    -0.195097049190E+02    0.64456E-04   -0.10640E-03  1904   0.789E-02    0.105E-01
DAV:   5    -0.195097165072E+02   -0.11588E-04   -0.37207E-05  1536   0.233E-02    0.299E-02
DAV:   6    -0.195097157394E+02    0.76779E-06   -0.31307E-06  1712   0.302E-03    0.332E-03
DAV:   7    -0.195097158009E+02   -0.61544E-07   -0.10256E-07   992   0.896E-04
   1 F= -.19509716E+02 E0= -.19509716E+02  d E =-.927317E-55
  in kB      98.43747    98.43747    98.43747     0.00000     0.00000     0.00000
  external pressure =       98.44 kB  Pullay stress =        0.00 kB

H at 10 GPa, as DFT relaxed it:
Cmce; a 3.450, b 3.402, c 3.439, α 90.0, β 90.0, γ 90.0
H 8f 0.500 0.078 0.575
H–H contacts of 0.74 Å.

VASP's OSZICAR for H at 10 GPa, and the stress from its OUTCAR, to which the script adds a correction for the finite basis (the Pulay stress):
       N       E                     dE             d eps       ncg     rms          rms(c)
DAV:   1    -0.133001486065E+02   -0.13300E+02   -0.13187E-01 10944   0.173E+00    0.123E-01
DAV:   2    -0.133005271117E+02   -0.37851E-03   -0.77456E-04 15112   0.155E-01    0.753E-02
DAV:   3    -0.133006657365E+02   -0.13862E-03   -0.14872E-04 11216   0.697E-02    0.649E-03
DAV:   4    -0.133006656875E+02    0.48988E-07   -0.37546E-07 15232   0.329E-03    0.479E-03
DAV:   5    -0.133006661576E+02   -0.47015E-06   -0.85926E-07 11584   0.460E-03
   1 F= -.13300666E+02 E0= -.13300666E+02  d E =-.277204E-12
  in kB      90.12607    90.48208    90.36008     0.00000     0.00000     0.00000
  external pressure =       90.32 kB  Pullay stress =        0.00 kB
